# The study of a defect in HSE06 for S1: Sc3Si2As3F32

Its self-consistent runs, the preliminary ones and those for corrections included. Energies and band edges depend on the cutoff and k-points, and different programs and functionals share no zero. A gap that is reported also takes in k-points off these meshes
| Program | Functional | Cutoff (eV) | Cell | Å³/atom | k-points | Energy (eV) | Band edges on its mesh (eV) | Pressure (GPa) | Largest force (eV/Å) |
| --- | --- | --- | --- | --- | --- | --- | --- | --- | --- |
| Our DFT code | r2scan+rvv10 | 500 | Sc3Si2As3F32 | 14.062 | 10 | −48219.20273 | −0.9082 5.3086 | −0.305 | 0.1311 |
| Our DFT code | r2scan+rvv10 | 500 | Sc3Si2As3F32 | 14.097 | 10 | −48219.20744 | −0.9335 5.3433 | −0.001 | 0.0031 |
| Our DFT code | r2scan+rvv10 | 500 | Sc3Si2As3F32 | 14.097 | 38 | −48219.20746 | −0.9335 5.3433 | −0.001 | 0.0032 |
| Our DFT code | r2scan (the frozen core as stored) | 500 | Sc3Si2As3F32 | 14.097 | 10 | −48237.46830 | −0.9391 5.3516 | 0.654 | 0.0685 |
| Our DFT code | r2scan (the frozen core as stored) | 500 | Sc3Si2As3F32 | 14.097 | 38 | −48237.46832 | −0.9391 5.3516 | 0.654 | 0.0685 |
| Our DFT code | r2scan (the frozen core as stored) | 500 | Sc3Si2As3F32 | 14.097 | 38 | −48237.46832 | −0.9391 5.3516 |  |  |
| Our DFT code | hse06 (the frozen core as stored) | 500 | Sc3Si2As3F32 | 14.097 | 7 | −48141.28083 | −2.0910 5.8529 |  |  |
| Our DFT code | r2scan (the frozen core as stored) | 500 | Sc3Si2As3F32 | 14.097 | 26 | −48237.46835 | −0.9391 5.3516 | 0.654 | 0.0685 |
| VASP | r2scan | 420 | Sc3Si2As3F32 | 14.097 | 26 | −318.27427 |  | −4.234 | 0.3195 |
| VASP | r2scan+rvv10 | 420 | Sc3Si2As3F32 | 14.097 | 26 | −308.46398 |  | −4.930 | 0.3414 |
| Our DFT code | r2scan | 500 | Sc3Si2As3F32 | 14.097 | 10 | −48237.44996 | −0.9367 5.3567 | 0.719 | 0.0421 |
| Our DFT code | r2scan | 500 | Sc3Si2As3F32 | 14.097 | 38 | −48237.44998 | −0.9367 5.3567 | 0.719 | 0.0420 |
| Our DFT code | r2scan | 500 | Sc3Si2As3F32 | 14.097 | 10 | −48237.44996 | −0.9367 5.3567 |  |  |

Its other runs
| Program | Run | Functional | Cutoff or basis | Atoms | k-mesh | Charge | Energy (eV) | Levels round the gap (eV) |
| --- | --- | --- | --- | --- | --- | --- | --- | --- |
| VASP | supercell | pbesol | 300 eV | 120 | one point |  | −666.15322 | −2.897 −2.887 1.944 2.010 |
| VASP | supercell | pbesol | 300 eV | 120 | one point | -1 | −666.66403 | −1.677 −1.629 1.877 1.939 |
| VASP | supercell | pbesol | 300 eV | 120 | one point | -1 | −666.96420 | −2.338 −2.068 1.894 1.955 |
| VASP | supercell | pbesol | 300 eV | 120 | one point | -1 | −667.51035 | −2.338 −2.324 2.017 2.104 |
| VASP | supercell | pbesol | 300 eV | 120 | one point | +1 | −661.58201 | −3.122 −3.109 −3.101 1.984 |
| VASP | supercell | pbesol | 300 eV | 120 | one point | +1 | −661.57586 | −3.122 −3.108 −3.099 1.977 |
| VASP | supercell | pbesol | 300 eV | 120 | one point | +1 | −661.52422 | −2.545 −2.512 0.595 1.299 |
| VASP | supercell | pbesol | 300 eV | 120 | one point | +1 | −661.66757 | −3.144 −3.139 1.986 2.067; −3.077 −3.074 −3.062 −3.039 |
| VASP | supercell | pbesol | 300 eV | 120 | one point | +3 | −655.23950 | −3.242 −3.239 −3.227 −3.218 |
| VASP | supercell | pbesol | 300 eV | 120 | one point | +3 | −655.23953 | −3.241 −3.237 −3.227 −3.216 |
| VASP | supercell | pbesol | 300 eV | 120 | one point | +3 | −655.97285 | −3.111 −3.106 −3.086 −0.102 |
| VASP | supercell | pbesol | 300 eV | 120 | one point | +3 | −655.80830 | −3.089 −3.079 −3.065 −0.072 |
| VASP | supercell | pbesol | 300 eV | 120 | one point |  | −664.69624 | −3.040 −3.033 2.005 2.073; −3.010 −2.994 −2.976 2.007 |
| VASP | supercell | pbesol | 300 eV | 120 | one point |  | −663.89154 | −2.906 −2.815 1.724 1.937; −2.897 −2.727 −1.893 1.730 |
| VASP | supercell | pbesol | 300 eV | 120 | one point |  | −664.69542 | −3.046 −3.034 2.014 2.085; −3.014 −2.996 −2.981 2.017 |
| VASP | supercell | pbesol | 300 eV | 120 | one point | +2 | −658.74497 | −3.013 −3.002 0.039 1.323; −2.951 −2.945 −2.929 0.126 |
| VASP | supercell | pbesol | 300 eV | 120 | one point | +2 | −658.74695 | −2.997 −2.983 0.079 1.287; −2.932 −2.926 −2.909 0.164 |
| VASP | supercell | r2scan+rvv10 | 420 eV | 120 | one point |  | −925.55092 | −3.724 −3.716 2.395 2.451 |
| VASP | supercell | r2scan+rvv10 | 420 eV | 120 | one point | -1 | −926.83079 | −3.095 −3.088 2.461 2.538 |
| VASP | supercell | r2scan+rvv10 | 420 eV | 120 | one point | +1 | −919.67795 | −3.553 −3.502 0.862 1.746 |
| VASP | supercell | r2scan+rvv10 | 420 eV | 120 | one point |  | −923.25565 | −3.852 −3.838 2.456 2.519; −3.817 −3.810 −3.779 2.458 |
